# Phonons of VPo2 in DFT: RbVPo3

Calculated with VASP (r²SCAN+rVV10) and phonopy.

## The displacements

| Run | Atom | Displacement (Å) | Energy above the undisplaced cell (meV) | Restoring force over displacement (eV/Å²) | Electronic steps |
| --- | --- | --- | --- | --- | --- |
| 1 | V 1 | 0.0115 −0.0115 −0.0115 | 1.40 | 6.908 | 34 |
| 2 | Po 17 | 0.0115 −0.0115 −0.0115 | 1.27 | 6.013 | 34 |
| 3 | Po 17 | −0.0115 0.0115 0.0115 | 1.16 | 6.075 | 34 |
| 4 | V 1 | −0.0115 0.0115 0.0115 | 1.40 | 6.912 | 33 |

## The run that the report quotes

```
DAV:  27    -0.214794927703E+04   -0.47862E-04   -0.46592E-04 12152   0.367E-02    0.173E-03
DAV:  28    -0.214794930107E+04   -0.24044E-04   -0.25784E-04 11888   0.287E-02    0.218E-03
DAV:  29    -0.214794931624E+04   -0.15165E-04   -0.14258E-04 11592   0.228E-02    0.882E-04
DAV:  30    -0.214794932468E+04   -0.84401E-05   -0.79396E-05 11520   0.176E-02    0.119E-03
DAV:  31    -0.214794932906E+04   -0.43781E-05   -0.44225E-05 11520   0.150E-02    0.759E-04
DAV:  32    -0.214794933163E+04   -0.25700E-05   -0.24745E-05 11472   0.118E-02    0.105E-03
DAV:  33    -0.214794933291E+04   -0.12790E-05   -0.13801E-05 11376   0.103E-02
   1 F= -.21479493E+04 E0= -.21479493E+04  d E =-.219001E-30  mag=    47.9999
```

```
  FREE ENERGIE OF THE ION-ELECTRON SYSTEM (eV)
  ---------------------------------------------------
  free  energy   TOTEN  =     -2147.94933291 eV

  energy  without entropy=    -2147.94933291  energy(sigma->0) =    -2147.94933291
 POSITION                                       TOTAL-FORCE (eV/Angst)
 -----------------------------------------------------------------------------------
      6.99033     -6.99033     -6.99033         0.083346     -0.078055     -0.078038
      7.00188      0.00000      0.00000        -0.001420      0.000542     -0.000172
      0.00000      7.00188      0.00000        -0.000637      0.000656      0.000522
      0.00000      0.00000     -7.00188        -0.001187      0.001339      0.002091
     -3.50094      7.00188     -3.50094         0.000465      0.000162     -0.000887
      3.50094      7.00188     -3.50094        -0.001370     -0.000869     -0.000151
      3.50094      7.00188      3.50094         0.000522      0.000186     -0.000885
      3.50094      0.00000     -3.50094        -0.001310     -0.000840     -0.000184
      3.50094      3.50094      0.00000         0.001964     -0.000941     -0.001318
      3.50094     -3.50094     -7.00188        -0.000712      0.000760     -0.000319
     -3.50094      3.50094     -7.00188        -0.000805      0.000625     -0.000380
      3.50094      3.50094     -7.00188         0.001922     -0.000963     -0.001372
      7.00188     -3.50094     -3.50094         0.000788      0.000521      0.000568
      7.00188      3.50094      3.50094         0.000736      0.000586      0.000495
      7.00188      3.50094     -3.50094        -0.000309     -0.000227     -0.001169
      0.00000      3.50094     -3.50094        -0.000208     -0.000249     -0.001176
      2.63613      2.63613      2.63613         0.005262      0.004828      0.004806
      9.63801      2.63613      2.63613         0.005190      0.004798      0.004685
      2.63613      9.63801      2.63613         0.004941      0.004767      0.005019
      2.63613      2.63613     -4.36575         0.004809      0.005411      0.005082
      0.86481      4.36575     -7.86668        -0.004961     -0.005070      0.004955
      0.86481     11.36762     -0.86481        -0.021387      0.029710      0.022658
      7.86668      4.36575     -0.86481        -0.004853     -0.005098      0.005747
      0.86481      4.36575     -0.86481        -0.002557     -0.004499      0.002365
     -0.86481      7.86668     -2.63613         0.004981     -0.005015     -0.005081
     -0.86481      0.86481     -9.63801         0.005959     -0.006102     -0.000711
     -0.86481      0.86481     -2.63613         0.001357     -0.001377      0.003193
      6.13707      0.86481     -2.63613         0.004506     -0.005263     -0.004269
      4.36575      6.13707      0.86481        -0.005172      0.004885     -0.004933
      4.36575     -0.86481     -6.13707        -0.005304      0.005517     -0.004590
     -2.63613      6.13707     -6.13707        -0.006980      0.005826     -0.005721
      4.36575      6.13707     -6.13707        -0.026842      0.003403      0.007265
      4.36575      4.36575      4.36575        -0.004722     -0.005121     -0.005207
      4.36575     -2.63613     -2.63613        -0.004807     -0.005151     -0.005241
     -2.63613      4.36575     -2.63613        -0.005057     -0.005288     -0.004869
      4.36575      4.36575     -2.63613        -0.005101     -0.004581     -0.004903
      6.13707      2.63613      0.86481         0.004956      0.005044     -0.004888
      6.13707     -4.36575     -6.13707        -0.012451      0.042910      0.013809
     -0.86481      2.63613     -6.13707         0.005239      0.004790     -0.004216
      6.13707      2.63613     -6.13707         0.007453      0.005459     -0.007493
      7.86668     -0.86481     -4.36575        -0.005072      0.004848      0.004872
      0.86481     -0.86481     -4.36575        -0.003992      0.003816      0.009171
      0.86481     -0.86481    -11.36762        -0.008494      0.008519      0.012951
      0.86481      6.13707     -4.36575        -0.005351      0.004746      0.005714
      2.63613      0.86481     -7.86668         0.004777     -0.004982      0.005222
      2.63613      7.86668     -0.86481         0.004740     -0.004396      0.005373
      9.63801      0.86481     -0.86481         0.002966     -0.004188      0.004487
      2.63613      0.86481     -0.86481        -0.015818     -0.006378      0.017118
 -----------------------------------------------------------------------------------
    total drift:                               -0.000409      0.000393      0.000207
```

## Frequencies at the wave vectors that the supercell holds, in THz

(0.000, 0.500, 0.500): 1.57 1.57 1.57 1.57 1.88 1.88 1.88 1.88 2.02 2.02 2.02 2.02 2.51 2.51 2.51 2.51 2.63 2.63 2.63 2.63 3.80 3.80 3.80 3.80 5.70 5.70 5.70 5.70 6.03 6.03 6.03 6.03 6.10 6.10 6.10 6.10
